# A comparison of methods: Rb3Sb5Br28 (part 1 of 2)

The nominal charges in Rb3Sb5Br28 are Rb +1, Sb +5 and Br -1.

VASP's OUTCAR for polymorph S1, relaxed in r2SCAN+D3(BJ)
  FREE ENERGIE OF THE ION-ELECTRON SYSTEM (eV)
  ---------------------------------------------------
  free  energy   TOTEN  =      -579.19155398 eV
  energy  without entropy=     -579.19155398  energy(sigma->0) =     -579.19155398
 Edisp (eV)   -3.95078
  in kB      -0.55753    -0.26146    -0.18709     0.10993    -0.14967     0.05118
  external pressure =       -0.34 kB  Pullay stress =        0.00 kB
 VOLUME and BASIS-vectors are now :
 -----------------------------------------------------------------------------
  energy-cutoff  :      600.00
  volume of cell :     1260.85
      direct lattice vectors                 reciprocal lattice vectors
     9.107639510  0.005818871  0.002571716     0.109827465 -0.033173183 -0.029523778
     3.715133760 12.306649554 -0.007689121    -0.000042589  0.081249116 -0.033011695
     4.405263791  4.572911817 11.249268634    -0.000025137  0.000063119  0.088878853
  length of vectors
     9.107641732 12.855189661 12.917581676     0.118465968  0.087699445  0.088878879

VASP's OUTCAR for polymorph S1, relaxed in r2SCAN+D4
  FREE ENERGIE OF THE ION-ELECTRON SYSTEM (eV)
  ---------------------------------------------------
  free  energy   TOTEN  =      -578.37435778 eV
  energy  without entropy=     -578.37435778  energy(sigma->0) =     -578.37435778
  Edisp (eV):   -3.08815
  in kB      -0.59302    -0.28690    -0.23912     0.07148    -0.14838     0.06879
  external pressure =       -0.37 kB  Pullay stress =        0.00 kB
 VOLUME and BASIS-vectors are now :
 -----------------------------------------------------------------------------
  energy-cutoff  :      600.00
  volume of cell :     1276.99
      direct lattice vectors                 reciprocal lattice vectors
     9.135846822  0.005331291  0.005677357     0.109496498 -0.033031696 -0.029437625
     3.725957849 12.364337682 -0.014801080    -0.000026799  0.080846583 -0.032794606
     4.422474369  4.586555894 11.303348429    -0.000055032  0.000122455  0.088441203
  length of vectors
     9.135850141 12.913552078 12.975379002     0.118098051  0.087244810  0.088441305

VASP's OUTCAR for polymorph S1, relaxed in r2SCAN+rVV10
  FREE ENERGIE OF THE ION-ELECTRON SYSTEM (eV)
  ---------------------------------------------------
  free  energy   TOTEN  =      -566.37218527 eV
  energy  without entropy=     -566.37218527  energy(sigma->0) =     -566.37218527
  in kB      -0.61851    -0.32942    -0.13172     0.10926    -0.17930     0.09290
  external pressure =       -0.36 kB  Pullay stress =        0.00 kB
 VOLUME and BASIS-vectors are now :
 -----------------------------------------------------------------------------
  energy-cutoff  :      600.00
  volume of cell :     1245.89
      direct lattice vectors                 reciprocal lattice vectors
     9.080557673  0.012698353 -0.024494816     0.110126786 -0.039713826 -0.020072410
     4.369307817 12.098277539  0.035318693    -0.000205736  0.082827997 -0.033330123
     3.720520833  4.578250445 11.354349705     0.000238217 -0.000343319  0.088132349
  length of vectors
     9.080599589 12.863141825 12.795464417     0.118777096  0.089282790  0.088133339

VASP's OUTCAR for polymorph S5, relaxed in r2SCAN+D3(BJ)
  FREE ENERGIE OF THE ION-ELECTRON SYSTEM (eV)
  ---------------------------------------------------
  free  energy   TOTEN  =      -579.07874885 eV
  energy  without entropy=     -579.07874885  energy(sigma->0) =     -579.07874885
 Edisp (eV)   -3.89827
  in kB      -0.34388    -0.09498     0.41986     0.08240    -0.14276    -0.07027
  external pressure =       -0.01 kB  Pullay stress =        0.00 kB
 VOLUME and BASIS-vectors are now :
 -----------------------------------------------------------------------------
  energy-cutoff  :      600.00
  volume of cell :     1277.08
      direct lattice vectors                 reciprocal lattice vectors
     8.989045237  0.005561403 -0.007105739     0.111253508  0.036356655  0.037294733
    -3.980968684 12.156669503  0.024692284    -0.000025707  0.082186355  0.031803742
    -2.437744038 -4.519891982 11.678210118     0.000067748 -0.000151652  0.085585007
  length of vectors
     8.989049765 12.791924592 12.757453159     0.122841550  0.088125340  0.085585169

VASP's OUTCAR for polymorph S5, relaxed in r2SCAN+D4
  FREE ENERGIE OF THE ION-ELECTRON SYSTEM (eV)
  ---------------------------------------------------
  free  energy   TOTEN  =      -578.31122159 eV
  energy  without entropy=     -578.31122159  energy(sigma->0) =     -578.31122159
  Edisp (eV):   -2.98928
  in kB      -2.22628    -2.17917    -2.22696     0.01141    -0.05266    -0.00457
  external pressure =       -2.21 kB  Pullay stress =        0.00 kB
 VOLUME and BASIS-vectors are now :
 -----------------------------------------------------------------------------
  energy-cutoff  :      600.00
  volume of cell :     1332.60
      direct lattice vectors                 reciprocal lattice vectors
     9.039011498  0.025115513  0.003859948     0.110553902  0.020790650  0.046591712
    -2.413228320 12.807840343  0.010913631    -0.000229646  0.078008176  0.030196215
    -4.006785190 -4.462899808 11.498876084    -0.000036893 -0.000081017  0.086920722
  length of vectors
     9.039047215 13.033210053 12.969038263     0.121758794  0.083648907  0.086920767

VASP's OUTCAR for polymorph S5, relaxed in r2SCAN+rVV10
  FREE ENERGIE OF THE ION-ELECTRON SYSTEM (eV)
  ---------------------------------------------------
  free  energy   TOTEN  =      -566.25967838 eV
  energy  without entropy=     -566.25967838  energy(sigma->0) =     -566.25967838
  in kB      -0.26648    -0.36307    -0.42066    -0.06649    -0.15111     0.01572
  external pressure =       -0.35 kB  Pullay stress =        0.00 kB
 VOLUME and BASIS-vectors are now :
 -----------------------------------------------------------------------------
  energy-cutoff  :      600.00
  volume of cell :     1264.22
      direct lattice vectors                 reciprocal lattice vectors
     8.949790708  0.007636342 -0.000032970     0.111716180  0.021626193  0.047670794
    -2.425758396 12.529735932  0.000544880    -0.000067972  0.079795644  0.030785206
    -3.967307102 -4.351996695 11.271671036     0.000000330 -0.000003794  0.088716641
  length of vectors
     8.949793966 12.762389534 12.717309810     0.123372208  0.085528231  0.088716642

VASP's OUTCAR for polymorph S8, relaxed in r2SCAN+D3(BJ)
  FREE ENERGIE OF THE ION-ELECTRON SYSTEM (eV)
  ---------------------------------------------------
  free  energy   TOTEN  =      -579.03159421 eV
  energy  without entropy=     -579.03159421  energy(sigma->0) =     -579.03159421
 Edisp (eV)   -3.94102
  in kB      -0.25144    -0.36108    -0.33065     0.13110     0.10258     0.03568
  external pressure =       -0.31 kB  Pullay stress =        0.00 kB
 VOLUME and BASIS-vectors are now :
 -----------------------------------------------------------------------------
  energy-cutoff  :      600.00
  volume of cell :     1264.01
      direct lattice vectors                 reciprocal lattice vectors
     9.790953152  0.004352257 -0.005769109     0.102136430  0.034901767  0.028583633
    -4.032948715 11.781761345  0.024723794    -0.000007071  0.084765523  0.051946938
    -0.770876808 -6.706674634 10.943654228     0.000053859 -0.000173102  0.091274866
  length of vectors
     9.790955819 12.452918814 12.858355398     0.111655756  0.099416690  0.091275046

VASP's OUTCAR for polymorph S8, relaxed in r2SCAN+D4
  FREE ENERGIE OF THE ION-ELECTRON SYSTEM (eV)
  ---------------------------------------------------
  free  energy   TOTEN  =      -578.24397903 eV
  energy  without entropy=     -578.24397903  energy(sigma->0) =     -578.24397903
  Edisp (eV):   -3.14688
  in kB       0.87851     0.80862     0.65822     0.03246     0.03985     0.02144
  external pressure =        0.78 kB  Pullay stress =        0.00 kB
 VOLUME and BASIS-vectors are now :
 -----------------------------------------------------------------------------
  energy-cutoff  :      600.00
  volume of cell :     1266.31
      direct lattice vectors                 reciprocal lattice vectors
     9.834197556  0.044908078 -0.015458715     0.101572618  0.034608536  0.028424018
    -4.001850411 11.683615010  0.074782325    -0.000308088  0.085155514  0.051386905
    -0.813020027 -6.620622072 10.966451489     0.000145281 -0.000531906  0.090876850
  length of vectors
     9.834312242 12.350192663 12.835758507     0.111007533  0.099459391  0.090878523

VASP's OUTCAR for polymorph S8, relaxed in r2SCAN+rVV10
  FREE ENERGIE OF THE ION-ELECTRON SYSTEM (eV)
  ---------------------------------------------------
  free  energy   TOTEN  =      -566.19843950 eV
  energy  without entropy=     -566.19843950  energy(sigma->0) =     -566.19843950
  in kB      -0.78167    -0.80743    -0.75124     0.04764     0.09706    -0.03844
  external pressure =       -0.78 kB  Pullay stress =        0.00 kB
 VOLUME and BASIS-vectors are now :
 -----------------------------------------------------------------------------
  energy-cutoff  :      600.00
  volume of cell :     1250.62
      direct lattice vectors                 reciprocal lattice vectors
     9.746527762 -0.099215203  0.085553982     0.102483875 -0.035789377 -0.028201916
     4.138428698 11.718835907  0.167094021     0.001206763  0.085453771 -0.038378550
     4.731733403  4.876361546 11.006501429    -0.000814932 -0.001019115  0.091657246
  length of vectors
     9.747408197 12.429224735 12.934886031     0.112156909  0.093684131  0.091666534

VASP's OUTCAR for polymorph S2, relaxed in r2SCAN+D3(BJ)
  FREE ENERGIE OF THE ION-ELECTRON SYSTEM (eV)
  ---------------------------------------------------
  free  energy   TOTEN  =      -579.14221283 eV
  energy  without entropy=     -579.14221283  energy(sigma->0) =     -579.14221283
 Edisp (eV)   -3.92878
  in kB       0.17690     0.29515     0.39566     0.06871    -0.07790     0.05795
  external pressure =        0.29 kB  Pullay stress =        0.00 kB
 VOLUME and BASIS-vectors are now :
 -----------------------------------------------------------------------------
  energy-cutoff  :      600.00
  volume of cell :     1267.43
      direct lattice vectors                 reciprocal lattice vectors
     9.209191135 -0.001977471  0.012185911     0.108611014 -0.037908484 -0.024171452
     4.226784126 12.104586468  0.008637622     0.000060160  0.082615183 -0.032058251
     4.071252781  4.411198517 11.375445785    -0.000116395 -0.000022122  0.087958879
  length of vectors
     9.209199410 12.821341280 12.862135840     0.117548563  0.088617174  0.087958959

VASP's OUTCAR for polymorph S2, relaxed in r2SCAN+D4
  FREE ENERGIE OF THE ION-ELECTRON SYSTEM (eV)
  ---------------------------------------------------
  free  energy   TOTEN  =      -578.35988438 eV
  energy  without entropy=     -578.35988438  energy(sigma->0) =     -578.35988438
  Edisp (eV):   -3.07279
  in kB      -0.80176    -0.67575    -0.50878     0.07372    -0.08945     0.06446
  external pressure =       -0.66 kB  Pullay stress =        0.00 kB
 VOLUME and BASIS-vectors are now :
 -----------------------------------------------------------------------------
  energy-cutoff  :      600.00
  volume of cell :     1296.31
      direct lattice vectors                 reciprocal lattice vectors
     9.262306095 -0.004614656  0.025842185     0.108013098 -0.037533710 -0.024130358
     4.247707013 12.212090290  0.018356183     0.000129608  0.081888828 -0.031831009
     4.110261255  4.452870240 11.472242452    -0.000243516 -0.000046479  0.087272203
  length of vectors
     9.262343295 12.929752553 12.974384295     0.116866945  0.087857897  0.087272556

VASP's OUTCAR for polymorph S2, relaxed in r2SCAN+rVV10
  FREE ENERGIE OF THE ION-ELECTRON SYSTEM (eV)
  ---------------------------------------------------
  free  energy   TOTEN  =      -566.31775475 eV
  energy  without entropy=     -566.31775475  energy(sigma->0) =     -566.31775475
  in kB      -0.15494     0.13109     0.12742     0.12987    -0.10270     0.01750
  external pressure =        0.03 kB  Pullay stress =        0.00 kB
 VOLUME and BASIS-vectors are now :
 -----------------------------------------------------------------------------
  energy-cutoff  :      600.00
  volume of cell :     1256.69
      direct lattice vectors                 reciprocal lattice vectors
     9.177074476 -0.029775536  0.025000516     0.108908754 -0.038214899 -0.024064109
     4.253595700 12.063118764  0.094038202     0.000355324  0.083018010 -0.031556557
     4.026046311  4.308236184 11.379306859    -0.000242211 -0.000602099  0.088192466
  length of vectors
     9.177156833 12.791432831 12.816340059     0.117900706  0.088814034  0.088194854

VASP's OUTCAR for polymorph S3, relaxed in r2SCAN+D3(BJ)
  FREE ENERGIE OF THE ION-ELECTRON SYSTEM (eV)
  ---------------------------------------------------
  free  energy   TOTEN  =      -579.11109409 eV
  energy  without entropy=     -579.11109409  energy(sigma->0) =     -579.11109409
 Edisp (eV)   -4.00489
  in kB      -0.31435     0.06932     0.06084     0.11055    -0.22351    -0.04135
  external pressure =       -0.06 kB  Pullay stress =        0.00 kB
 VOLUME and BASIS-vectors are now :
 -----------------------------------------------------------------------------
  energy-cutoff  :      600.00
  volume of cell :     1246.68
      direct lattice vectors                 reciprocal lattice vectors
     9.423571069 -0.005856074 -0.007235453     0.106073977 -0.037446473 -0.025574850
     4.153756677 11.764180234  0.003066793     0.000028778  0.085001801 -0.031316079
     4.172130333  4.140339949 11.242033851     0.000068262 -0.000047289  0.088943959
  length of vectors
     9.423575666 12.475962508 12.685913902     0.115360305  0.090586995  0.088943997

VASP's OUTCAR for polymorph S3, relaxed in r2SCAN+D4
  FREE ENERGIE OF THE ION-ELECTRON SYSTEM (eV)
  ---------------------------------------------------
  free  energy   TOTEN  =      -578.28398484 eV
  energy  without entropy=     -578.28398484  energy(sigma->0) =     -578.28398484
  Edisp (eV):   -3.11568
  in kB      -0.55705    -0.14614    -0.23477     0.13447    -0.21409    -0.04379
  external pressure =       -0.31 kB  Pullay stress =        0.00 kB
 VOLUME and BASIS-vectors are now :
 -----------------------------------------------------------------------------
  energy-cutoff  :      600.00
  volume of cell :     1267.39
      direct lattice vectors                 reciprocal lattice vectors
     9.459575706 -0.006157848 -0.011729653     0.105657229 -0.037261029 -0.025405015
     4.169276380 11.833190881 -0.015850253     0.000016563  0.084460723 -0.030983062
     4.182609025  4.148360513 11.310786572     0.000109593  0.000079717  0.088341417
  length of vectors
     9.459584983 12.546215493 12.752921472     0.114879281  0.089964238  0.088341521

VASP's OUTCAR for polymorph S3, relaxed in r2SCAN+rVV10
  FREE ENERGIE OF THE ION-ELECTRON SYSTEM (eV)
  ---------------------------------------------------
  free  energy   TOTEN  =      -566.29966615 eV
  energy  without entropy=     -566.29966615  energy(sigma->0) =     -566.29966615
  in kB      -0.59913    -0.31847    -0.15706     0.02022    -0.16855    -0.03461
  external pressure =       -0.36 kB  Pullay stress =        0.00 kB
 VOLUME and BASIS-vectors are now :
 -----------------------------------------------------------------------------
  energy-cutoff  :      600.00
  volume of cell :     1235.11
      direct lattice vectors                 reciprocal lattice vectors
     9.377760444 -0.049621751  0.001444884     0.106438730 -0.037902297 -0.026088266
     4.203015214 11.726716128  0.110935864     0.000456602  0.085400851 -0.030563945
     4.182589168  4.003339458 11.248494766    -0.000018175 -0.000837379  0.089205565
  length of vectors
     9.377891839 12.457668915 12.651063729     0.115958549  0.090706497  0.089209497

VASP's OUTCAR for polymorph S7, relaxed in r2SCAN+D3(BJ)
  FREE ENERGIE OF THE ION-ELECTRON SYSTEM (eV)
  ---------------------------------------------------
  free  energy   TOTEN  =      -579.16125936 eV
  energy  without entropy=     -579.16125936  energy(sigma->0) =     -579.16125936
 Edisp (eV)   -3.90174
  in kB      -0.59323    -0.28626    -0.47498     0.02812     0.15976    -0.02518
  external pressure =       -0.45 kB  Pullay stress =        0.00 kB
 VOLUME and BASIS-vectors are now :
 -----------------------------------------------------------------------------
  energy-cutoff  :      600.00
  volume of cell :     1275.80
      direct lattice vectors                 reciprocal lattice vectors
     8.941695022 -0.001511130 -0.004802076     0.111870620  0.039903955  0.052616070
    -4.364748171 12.226538944  0.007598870     0.000028864  0.081782191  0.028010006
    -4.063873777 -3.995785096 11.670877577     0.000046011 -0.000036829  0.085686772
  length of vectors
     8.941696440 12.982270174 12.988100401     0.129906936  0.086445867  0.085686792

VASP's OUTCAR for polymorph S7, relaxed in r2SCAN+D4
  FREE ENERGIE OF THE ION-ELECTRON SYSTEM (eV)
  ---------------------------------------------------
  free  energy   TOTEN  =      -578.35287273 eV
  energy  without entropy=     -578.35287273  energy(sigma->0) =     -578.35287273
  Edisp (eV):   -3.05293
  in kB      -0.58061    -0.52274    -0.17931    -0.03779     0.05741     0.01390
  external pressure =       -0.43 kB  Pullay stress =        0.00 kB
 VOLUME and BASIS-vectors are now :
 -----------------------------------------------------------------------------
  energy-cutoff  :      600.00
  volume of cell :     1291.69
      direct lattice vectors                 reciprocal lattice vectors
     8.970063925  0.000000000 -0.000000000     0.111481926  0.036739565  0.054603561
    -4.082210155 12.386990831  0.000000000    -0.000000000  0.080729857  0.027601042
    -4.384113774 -3.974556935 11.625119697     0.000000000 -0.000000000  0.086020620
  length of vectors
     8.970063925 13.042315040 13.044576052     0.129458736  0.085317802  0.086020620

VASP's OUTCAR for polymorph S7, relaxed in r2SCAN+rVV10
  FREE ENERGIE OF THE ION-ELECTRON SYSTEM (eV)
  ---------------------------------------------------
  free  energy   TOTEN  =      -566.33078824 eV
  energy  without entropy=     -566.33078824  energy(sigma->0) =     -566.33078824
  in kB      -0.57349    -0.59997    -0.25088    -0.04622     0.04469     0.02838
  external pressure =       -0.47 kB  Pullay stress =        0.00 kB
 VOLUME and BASIS-vectors are now :
 -----------------------------------------------------------------------------
  energy-cutoff  :      600.00
  volume of cell :     1261.66
      direct lattice vectors                 reciprocal lattice vectors
     8.909888349  0.012655664 -0.021429606     0.112314422  0.036885636  0.054866888
    -4.061205582 12.288320326  0.052298332    -0.000047691  0.081242518  0.028150542
    -4.313833354 -3.992305815 11.514493892     0.000209245 -0.000300352  0.086821319
  length of vectors
     8.909923108 12.942138244 12.927924564     0.130328259  0.085981406  0.086822091

VASP's OUTCAR for polymorph S22, relaxed in r2SCAN+D3(BJ)
  FREE ENERGIE OF THE ION-ELECTRON SYSTEM (eV)
  ---------------------------------------------------
  free  energy   TOTEN  =      -579.04097628 eV
  energy  without entropy=     -579.04097628  energy(sigma->0) =     -579.04097628
 Edisp (eV)   -3.98396
  in kB      -0.42833    -0.41271    -0.33388     0.03884    -0.03372     0.02938
  external pressure =       -0.39 kB  Pullay stress =        0.00 kB
 VOLUME and BASIS-vectors are now :
 -----------------------------------------------------------------------------
  energy-cutoff  :      600.00
  volume of cell :     1253.19
      direct lattice vectors                 reciprocal lattice vectors
     9.792350203  0.010346557 -0.009584176     0.102137389 -0.039274451 -0.025174251
     4.494619585 11.707516282 -0.029298295    -0.000126626  0.085370695 -0.037215164
     4.524950441  4.767441259 10.920999607     0.000089295  0.000194561  0.091444778
  length of vectors
     9.792360359 12.540669883 12.746446762     0.112286560  0.093129694  0.091445029

VASP's OUTCAR for polymorph S22, relaxed in r2SCAN+D4
  FREE ENERGIE OF THE ION-ELECTRON SYSTEM (eV)
  ---------------------------------------------------
  free  energy   TOTEN  =      -578.24480241 eV
  energy  without entropy=     -578.24480241  energy(sigma->0) =     -578.24480241
  Edisp (eV):   -3.14683
  in kB      -0.27390    -0.21944    -0.15939     0.01679    -0.06086     0.05291
  external pressure =       -0.22 kB  Pullay stress =        0.00 kB
 VOLUME and BASIS-vectors are now :
 -----------------------------------------------------------------------------
  energy-cutoff  :      600.00
  volume of cell :     1268.14
      direct lattice vectors                 reciprocal lattice vectors
     9.828172363 -0.011505890 -0.018984204     0.101653789 -0.039610540 -0.024930731
     4.576343298 11.737049182  0.011703572     0.000028136  0.085226302 -0.037087603
     4.557448676  4.780108066 10.988015578     0.000175599 -0.000159212  0.091004673
  length of vectors
     9.828197433 12.597673533 12.820150463     0.111910808  0.092946294  0.091004982

VASP's OUTCAR for polymorph S22, relaxed in r2SCAN+rVV10
  FREE ENERGIE OF THE ION-ELECTRON SYSTEM (eV)
  ---------------------------------------------------
  free  energy   TOTEN  =      -566.21415002 eV
  energy  without entropy=     -566.21415002  energy(sigma->0) =     -566.21415002
  in kB      -0.26518    -0.16117    -0.23240     0.02902    -0.19072    -0.10194
  external pressure =       -0.22 kB  Pullay stress =        0.00 kB
 VOLUME and BASIS-vectors are now :
 -----------------------------------------------------------------------------
  energy-cutoff  :      600.00
  volume of cell :     1238.37
      direct lattice vectors                 reciprocal lattice vectors
     9.754288690  0.010570971 -0.002187083     0.102555750 -0.039152182 -0.025367094
     4.452236909 11.647095040  0.023389023    -0.000101539  0.085972083 -0.037322976
     4.510316838  4.743283720 10.913706610     0.000020770 -0.000192092  0.091702801
  length of vectors
     9.754294664 12.469073077 12.725984850     0.112667940  0.093724137  0.091703005

VASP's OUTCAR for polymorph S4, relaxed in r2SCAN+D3(BJ)
  FREE ENERGIE OF THE ION-ELECTRON SYSTEM (eV)
  ---------------------------------------------------
  free  energy   TOTEN  =      -579.17883373 eV
  energy  without entropy=     -579.17883373  energy(sigma->0) =     -579.17883373
 Edisp (eV)   -3.95379
  in kB      -0.63342    -0.67417    -0.31589     0.05375    -0.17443     0.20943
  external pressure =       -0.54 kB  Pullay stress =        0.00 kB
 VOLUME and BASIS-vectors are now :
 -----------------------------------------------------------------------------
  energy-cutoff  :      600.00
  volume of cell :     1260.13
      direct lattice vectors                 reciprocal lattice vectors
     9.358474652  0.007110526  0.002551417     0.106891174 -0.036893081 -0.029791889
     4.133647676 11.977492548 -0.001213556    -0.000055314  0.083505996 -0.029832967
     4.521904945  4.020494207 11.245453827    -0.000024258  0.000017382  0.088928364
  length of vectors
     9.358477701 12.670728958 12.769973758     0.116937501  0.088675026  0.088928369

VASP's OUTCAR for polymorph S4, relaxed in r2SCAN+D4
  FREE ENERGIE OF THE ION-ELECTRON SYSTEM (eV)
  ---------------------------------------------------
  free  energy   TOTEN  =      -578.32931406 eV
  energy  without entropy=     -578.32931406  energy(sigma->0) =     -578.32931406
  Edisp (eV):   -3.05576
  in kB      -0.70485    -0.71386    -0.38061     0.04971    -0.16882     0.18407
  external pressure =       -0.60 kB  Pullay stress =        0.00 kB
 VOLUME and BASIS-vectors are now :
 -----------------------------------------------------------------------------
  energy-cutoff  :      600.00
  volume of cell :     1277.33
      direct lattice vectors                 reciprocal lattice vectors
     9.384425835  0.014306527  0.003631970     0.106627111 -0.036793679 -0.029686776
     4.154319004 12.048821547 -0.012040430    -0.000115085  0.083005766 -0.029603011
     4.538828798  4.036229201 11.299794671    -0.000034395  0.000100272  0.088475182
  length of vectors
     9.384437443 12.744905336 12.828775180     0.116637988  0.088126663  0.088475245

VASP's OUTCAR for polymorph S4, relaxed in r2SCAN+rVV10
  FREE ENERGIE OF THE ION-ELECTRON SYSTEM (eV)
  ---------------------------------------------------
  free  energy   TOTEN  =      -566.36392287 eV
  energy  without entropy=     -566.36392287  energy(sigma->0) =     -566.36392287
  in kB      -0.56005    -0.62110    -0.27647     0.01540    -0.22864     0.24364
  external pressure =       -0.49 kB  Pullay stress =        0.00 kB
 VOLUME and BASIS-vectors are now :
 -----------------------------------------------------------------------------
  energy-cutoff  :      600.00
  volume of cell :     1247.21
      direct lattice vectors                 reciprocal lattice vectors
     9.324331334  0.028802998 -0.044898650     0.107211658 -0.036320684 -0.030493563
     4.062517962 11.944106922  0.056771232    -0.000401663  0.084000263 -0.029528261
     4.532302987  3.963660137 11.213936329     0.000431290 -0.000570678  0.089202150
  length of vectors
     9.324483917 12.616218345 12.728108267     0.117232202  0.089040011  0.089205019

VASP's OUTCAR for polymorph S6, relaxed in r2SCAN+D3(BJ)
  FREE ENERGIE OF THE ION-ELECTRON SYSTEM (eV)
  ---------------------------------------------------
  free  energy   TOTEN  =      -579.14175574 eV
  energy  without entropy=     -579.14175574  energy(sigma->0) =     -579.14175574
 Edisp (eV)   -3.97059
  in kB      -0.32292    -0.31522    -0.35566    -0.01371    -0.01531    -0.04509
  external pressure =       -0.33 kB  Pullay stress =        0.00 kB
 VOLUME and BASIS-vectors are now :
 -----------------------------------------------------------------------------
  energy-cutoff  :      600.00
  volume of cell :     1255.30
      direct lattice vectors                 reciprocal lattice vectors
     9.227184028 -0.022522859  0.006260996     0.108438134  0.041590438  0.057197451
    -4.582636592 11.941289048  0.005054892     0.000184862  0.083801712  0.029020352
    -4.501862578 -3.937056448 11.397666683    -0.000059650 -0.000060013  0.087692966
  length of vectors
     9.227213641 12.790424849 12.871440710     0.129460967  0.088684507  0.087693006

VASP's OUTCAR for polymorph S6, relaxed in r2SCAN+D4
  FREE ENERGIE OF THE ION-ELECTRON SYSTEM (eV)
  ---------------------------------------------------
  free  energy   TOTEN  =      -578.33644774 eV
  energy  without entropy=     -578.33644774  energy(sigma->0) =     -578.33644774
  Edisp (eV):   -3.06059
  in kB      -2.02523    -1.97370    -1.98806     0.01110     0.00792     0.01175
  external pressure =       -2.00 kB  Pullay stress =        0.00 kB
 VOLUME and BASIS-vectors are now :
 -----------------------------------------------------------------------------
  energy-cutoff  :      600.00
  volume of cell :     1302.20
      direct lattice vectors                 reciprocal lattice vectors
     9.293628775 -0.027863624  0.012079938     0.107650942  0.041122869  0.056121334
    -4.653202106 12.132511232  0.035599887     0.000210351  0.082420864  0.028279636
    -4.509020324 -3.948939832 11.542705320    -0.000113310 -0.000297238  0.086488850
  length of vectors
     9.293678395 12.994282819 13.006130715     0.128177298  0.087137712  0.086489435

VASP's OUTCAR for polymorph S6, relaxed in r2SCAN+rVV10
  FREE ENERGIE OF THE ION-ELECTRON SYSTEM (eV)
  ---------------------------------------------------
  free  energy   TOTEN  =      -566.32704648 eV
  energy  without entropy=     -566.32704648  energy(sigma->0) =     -566.32704648
  in kB      -0.24157    -0.21213    -0.26610     0.00477     0.00400    -0.06194
  external pressure =       -0.24 kB  Pullay stress =        0.00 kB
 VOLUME and BASIS-vectors are now :
 -----------------------------------------------------------------------------
  energy-cutoff  :      600.00
  volume of cell :     1241.45
      direct lattice vectors                 reciprocal lattice vectors
     9.192877531 -0.026246556  0.004286025     0.108872005  0.041646517  0.057412957
    -4.555721953 11.896732432  0.009285584     0.000226522  0.084120587  0.029277303
    -4.482021799 -3.940947706 11.357949016    -0.000041269 -0.000084488  0.087998464
  length of vectors
     9.192915998 12.739188801 12.830533663     0.129937652  0.089070112  0.087998514
